# The study of a defect in HSE06 for S39: TaVCu18As3PO24

Its self-consistent runs, the preliminary ones and those for corrections included. Energies and band edges depend on the cutoff and k-points, and different programs and functionals share no zero. A gap that is reported also takes in k-points off these meshes
| Program | Functional | Cutoff (eV) | Cell | Å³/atom | k-points | Energy (eV) | Band edges on its mesh (eV) | Pressure (GPa) | Largest force (eV/Å) |
| --- | --- | --- | --- | --- | --- | --- | --- | --- | --- |
| Our DFT code | r2scan+rvv10 | 500 | Cu18Ta1V1As3P1O24 | 11.461 | 10 | −161178.63420 | 11.0910 11.6870 | −0.349 | 0.1338 |
| Our DFT code | r2scan+rvv10 | 500 | Cu18Ta1V1As3P1O24 | 11.444 | 19 | −161178.63816 | 11.1160 11.7247 | −0.000 | 0.0004 |
| Our DFT code | r2scan+rvv10 | 500 | Cu18Ta1V1As3P1O24 | 11.444 | 52 | −161178.63825 | 11.1160 11.7247 | −0.000 | 0.0004 |
| Our DFT code | r2scan+rvv10 | 500 | Cu18Ta1V1As3P1O24 | 11.444 | 42 | −161178.63826 | 11.1160 11.7247 | −0.001 | 0.0004 |
| Our DFT code | r2scan (the frozen core as stored) | 500 | Cu18Ta1V1As3P1O24 | 11.444 | 10 | −161212.05613 | 11.1333 11.7542 | 1.430 | 0.0847 |
| Our DFT code | r2scan (the frozen core as stored) | 500 | Cu18Ta1V1As3P1O24 | 11.444 | 42 | −161212.05637 | 11.1333 11.7542 | 1.431 | 0.0847 |
| Our DFT code | r2scan (the frozen core as stored) | 500 | Cu18Ta1V1As3P1O24 | 11.444 | 42 | −161212.05637 | 11.1333 11.7542 |  |  |
| Our DFT code | hse06 (the frozen core as stored) | 500 | Cu18Ta1V1As3P1O24 | 11.444 | 6 | −161008.42787 | 10.2608 11.9248 |  |  |
| Our DFT code | r2scan (the frozen core as stored) | 500 | Cu18Ta1V1As3P1O24 | 11.444 | 19 | −161212.05627 | 11.1333 11.7542 | 1.431 | 0.0848 |
| VASP | r2scan | 420 | Cu18Ta1V1As3P1O24 | 11.444 | 19 | −506.56841 |  | −0.028 | 0.2854 |
| VASP | r2scan+rvv10 | 420 | Cu18Ta1V1As3P1O24 | 11.444 | 19 | −495.78590 |  | −1.380 | 0.3249 |
| Our DFT code | r2scan | 500 | Cu18Ta1V1As3P1O24 | 11.444 | 10 | −161212.01115 | 11.1352 11.7563 | 1.494 | 0.0645 |
| Our DFT code | r2scan | 500 | Cu18Ta1V1As3P1O24 | 11.444 | 42 | −161212.01139 | 11.1352 11.7563 | 1.494 | 0.0644 |
| Our DFT code | r2scan | 500 | Cu18Ta1V1As3P1O24 | 11.444 | 26 | −161212.01135 | 11.1352 11.7563 |  |  |
| Our DFT code | r2scan | 500 | Cu18Ta1V1As3P1O24 | 11.444 | 42 | −161212.01139 | 11.1352 11.7563 |  |  |

Its other runs
| Program | Run | Functional | Cutoff or basis | Atoms | k-mesh | Charge | Energy (eV) | Levels round the gap (eV) |
| --- | --- | --- | --- | --- | --- | --- | --- | --- |
| VASP | supercell | pbesol | 300 eV | 96 | one point |  | −581.39941 | 5.376 5.428 6.056 6.128 |
| VASP | supercell | pbesol | 300 eV | 96 | one point | +1 | −585.08385 | 5.329 5.407 5.962 6.054 |
| VASP | supercell | pbesol | 300 eV | 96 | one point | +1 | −585.00689 | 5.338 5.409 5.936 6.077 |
| VASP | supercell | pbesol | 300 eV | 96 | one point | +1 | −584.93162 | 5.335 5.404 5.948 6.054 |
| VASP | supercell | pbesol | 300 eV | 96 | one point | -1 | −573.43386 | 5.416 5.649 6.041 6.135 |
| VASP | supercell | pbesol | 300 eV | 96 | one point | -1 | −573.43003 | 5.413 5.662 6.038 6.135 |
| VASP | supercell | pbesol | 300 eV | 96 | one point | -1 | −573.43246 | 5.412 5.660 6.039 6.136 |
| VASP | supercell | pbesol | 300 eV | 96 | one point | -1 | −573.43276 | 5.416 5.654 6.039 6.136 |
| VASP | supercell | pbesol | 300 eV | 96 | one point | -1 | −573.43405 | 5.415 5.644 6.040 6.136 |
| VASP | supercell | pbesol | 300 eV | 96 | one point |  | −579.14078 | 5.400 5.924 6.040 6.280; 5.351 5.415 5.972 6.070 |
| VASP | supercell | pbesol | 300 eV | 96 | one point |  | −579.19566 | 5.389 5.724 6.042 6.163; 5.345 5.400 5.855 6.056 |
| VASP | supercell | pbesol | 300 eV | 96 | one point |  | −579.14695 | 5.400 5.919 6.044 6.274; 5.353 5.414 5.971 6.072 |
| VASP | supercell | r2scan+rvv10 | 420 eV | 96 | one point |  | −991.59775 | 5.110 5.154 6.079 6.126 |
| VASP | supercell | r2scan+rvv10 | 420 eV | 96 | one point | +1 | −995.81700 | 5.071 5.142 5.929 6.040 |
| VASP | supercell | r2scan+rvv10 | 420 eV | 96 | one point | -1 | −984.51744 | 5.163 5.422 5.991 6.093 |
| VASP | supercell | r2scan+rvv10 | 420 eV | 96 | one point |  | −990.09845 | 5.116 5.450 6.021 6.105; 5.090 5.132 5.804 6.037 |
| VASP | supercell distorted for a carrier | pbesol | 300 eV | 96 | one point | +1 | −584.86000 | 5.317 5.398 5.610 6.042 |
| VASP | supercell distorted for a carrier | pbesol | 300 eV | 96 | one point | +1 | −584.87314 | 5.317 5.399 5.617 6.042 |
| VASP | supercell distorted for a carrier | pbesol | 300 eV | 96 | one point | +1 | −584.99186 | 5.324 5.410 5.887 6.014 |
| VASP | supercell distorted for a carrier | pbesol | 300 eV | 96 | one point | +1 | −584.86795 | 5.317 5.400 5.614 6.043 |
| VASP | supercell | hse06 | 420 eV | 96 | one point | +1 | −667.27811 | 4.241 4.249 6.040 6.232 |
| VASP | supercell | hse06 | 420 eV | 96 | one point |  | −663.81841 | 4.261 4.265 6.259 6.273 |
| VASP | supercell | hse06 | 420 eV | 96 | one point |  | −661.50444 | 4.244 4.850 6.079 6.258; 4.230 4.270 6.005 6.138 |
| VASP | supercell | hse06 | 420 eV | 96 | one point | -1 | −656.00022 | 4.317 4.830 6.042 6.263 |
